# Thermoelectric transport: KSe5Br3N4O3, polymorph S4

The nominal charges in KSe5Br3N4O3 are K +1, Se +4, Br -1, N -3 and O -2.

Seebeck coefficient from the bands alone at 300 K, by net doping, for S4 with a gap of 3.26 eV, in μV/K (VASP, r²SCAN without spin–orbit coupling; BoltzTraP2; ± is the largest change with a tenth of the k-points left out)
| State | Carriers | 10¹⁸ per cm³ | 10¹⁹ | 10²⁰ | 10¹⁹, with the rate following the density of states |
| --- | --- | --- | --- | --- | --- |
| S4 | holes (too heavy for band transport) | +667 | +469 ± 1 | +267 | +473 |
| S4 | electrons (too heavy for band transport) | −649 | −450 ± 1 | −250 | −411 |

No power factor or zT
Neither is given for holes and electrons, since their scattering wasn't calculated.
